# Searches of neighbouring compositions: Sr6Eu3Mn2CoCl24

DFT here is VASP in r²SCAN+rVV10. “The potential” is a learned interatomic potential.

CoCl2, as DFT relaxed it:
R-3m; a 3.526, b 3.526, c 17.127, α 90.0, β 90.0, γ 120.0
Co 3a 0.000 0.000 0.000
Cl 6c 0.333 0.667 0.923
Co has 6 Cl at 2.43 Å.

The relaxation of CoCl2 on the coarser k-mesh, printed by the script:
step  energy/eV  volume/Å³  force/(eV/Å)  pressure/GPa  cycles
   1  -28.55787     69.748        0.0194        -1.039      22
   2  -28.56741     68.358        0.0415        -0.822      14
   3  -28.58964     65.044        0.0726        -0.465      14
   4  -28.60103     61.852        0.0735         0.123      15
   5   -28.6015     61.256        0.0209         0.114      13
   6  -28.60182     61.479        0.0038         0.051      12

VASP's OSZICAR for CoCl2, on the final 8×8×4 k-mesh:
       N       E                     dE             d eps       ncg     rms          rms(c)
DAV:   1     0.261633948782E+03    0.26163E+03   -0.17076E+04 12336   0.196E+03
DAV:   2    -0.190480326973E+02   -0.28068E+03   -0.26130E+03 11568   0.597E+02
DAV:   3    -0.400948611330E+02   -0.21047E+02   -0.20880E+02 11816   0.151E+02
DAV:   4    -0.407999326076E+02   -0.70507E+00   -0.70449E+00 10536   0.206E+01
DAV:   5    -0.408380341500E+02   -0.38102E-01   -0.38090E-01  9896   0.449E+00
DAV:   6    -0.408422207403E+02   -0.41866E-02   -0.41864E-02 11080   0.198E+00    0.178E+01
DAV:   7    -0.279911876938E+02    0.12851E+02   -0.20166E+01 10424   0.177E+02    0.523E+00
DAV:   8    -0.282651521497E+02   -0.27396E+00   -0.13142E+00 11808   0.160E+01    0.519E+00
DAV:   9    -0.284374746479E+02   -0.17232E+00   -0.46682E-01 10776   0.142E+01    0.397E+00
DAV:  10    -0.285376478831E+02   -0.10017E+00   -0.63217E-01 11232   0.216E+01    0.195E+00
DAV:  11    -0.285922363107E+02   -0.54588E-01   -0.97792E-02 11000   0.103E+01    0.104E+00
DAV:  12    -0.285974018996E+02   -0.51656E-02   -0.74755E-03 11800   0.244E+00    0.810E-01
DAV:  13    -0.286014750609E+02   -0.40732E-02   -0.16988E-02 10768   0.609E+00    0.187E-01
DAV:  14    -0.286018901358E+02   -0.41507E-03   -0.20728E-03 11632   0.157E+00    0.115E-01
DAV:  15    -0.286021226276E+02   -0.23249E-03   -0.84846E-04 11480   0.109E+00    0.516E-02
DAV:  16    -0.286021010125E+02    0.21615E-04   -0.80612E-05 11376   0.380E-01    0.256E-02
DAV:  17    -0.286020977399E+02    0.32726E-05   -0.12313E-05 11400   0.152E-01    0.996E-03
DAV:  18    -0.286021029061E+02   -0.51662E-05   -0.88009E-06 11008   0.103E-01    0.416E-03
DAV:  19    -0.286021020262E+02    0.87988E-06   -0.37022E-07  5608   0.280E-02
   1 F= -.28602102E+02 E0= -.28602102E+02  d E =-.178026E-13  mag=     3.0000

The lowest states of the two searches for Sr4Eu2MnCoCl16, in the potential:
group  atoms  Å³/atom  meV/atom
Cmm2      24    26.40       0.0
Cm        24    26.40       0.0
Fmm2      24    26.39       0.3
P2        48    26.40       0.5
C2        48    26.41       0.8
P-4       24    26.41       0.9
P-4       24    26.41       0.9
P222      24    26.41       0.9
P222      24    26.41       0.9
P2        24    26.41       1.6
P2        24    26.41       1.6
Cm        48    26.53       4.7

The lowest of them:
Cmm2; a 9.775, b 9.777, c 13.258, α 90.0, β 90.0, γ 90.0
Sr 4c 0.250 0.750 0.635
Sr 2b 0.500 0.000 0.374
Sr 2a 0.000 0.000 0.375
Eu 4c 0.250 0.750 0.114
Mn 2b 0.500 0.000 0.875
Co 2a 0.000 0.000 0.875
Cl 4e 0.500 0.181 0.753
Cl 4d 0.320 0.000 0.997
Cl 4d 0.179 0.000 0.762
Cl 4e 0.500 0.258 0.503
Cl 4e 0.500 0.241 0.241
Cl 4d 0.258 0.000 0.508
Cl 4d 0.241 0.000 0.245
Cl 4e 0.500 0.321 0.989
Sr has 8 Cl at 2.92–3.09 Å; Eu has 8 Cl at 2.96–3.04 Å; Mn has 4 Cl at 2.39–2.40 Å; Co has 4 Cl at 2.31 Å.

The lowest states of the two searches for Sr5Eu2Mn2CoCl20, in the potential:
group  atoms  Å³/atom  meV/atom
P1        30    25.32       0.0
P1        30    25.33       0.2
P1        30    25.34       0.3
P1        30    25.34       0.3
P1        30    25.32       0.4
P1        30    25.32       0.5
P1        30    24.33       1.7
P1        30    24.33       2.0
P1        60    24.33       2.0
P1        60    24.33       2.0
P1        30    24.33       2.1
P1        60    24.33       2.1

The lowest of them:
P1; a 6.694, b 8.443, c 14.547, α 96.5, β 90.6, γ 111.4
Sr 0.796 0.538 0.649
Sr 0.570 0.106 0.322
Sr 0.024 0.094 0.562
Sr 0.572 0.091 0.819
Sr 0.232 0.515 0.382
Eu 0.005 0.077 0.065
Eu 0.783 0.522 0.138
Mn 0.393 0.803 0.091
Mn 0.217 0.396 0.882
Co 0.402 0.809 0.600
Cl 0.744 0.874 0.689
Cl 0.172 0.097 0.885
Cl 0.612 0.476 0.314
Cl 0.067 0.751 0.512
Cl 0.439 0.123 0.130
Cl 0.966 0.303 0.221
Cl 0.221 0.758 0.741
Cl 0.607 0.872 0.954
Cl 0.840 0.318 0.483
Cl 0.377 0.506 0.570
Cl 0.729 0.860 0.192
Cl 0.185 0.139 0.385
Cl 0.562 0.461 0.817
Cl 0.047 0.746 0.012
Cl 0.446 0.118 0.631
Cl 0.981 0.316 0.737
Cl 0.206 0.749 0.244
Cl 0.592 0.864 0.456
Cl 0.862 0.316 0.971
Cl 0.370 0.489 0.049
Sr has 7 or 8 Cl at 2.82–3.44 Å; Eu has 7 or 8 Cl at 2.82–3.31 Å; Mn has 5 or 6 Cl at 2.41–2.62 Å; Co has 6 Cl at 2.39–2.50 Å.

The lowest states of the two searches for Sr3Eu2MnCoCl14, in the potential:
group  atoms  Å³/atom  meV/atom
P1        42    25.64       0.0
Pc        42    25.65       0.1
P1        42    25.65       0.1
Pc        42    25.65       0.2
P1        42    25.65       0.4
P1        42    25.64       0.4
P1        42    25.64       0.4
P1        42    25.64       0.6
P1        42    25.64       0.7
P1        42    25.65       0.8
P1        42    25.65       0.8
P1        42    25.66       0.9

The lowest of them:
P1; a 6.826, b 6.895, c 23.126, α 98.4, β 90.0, γ 90.0
Sr 0.139 0.422 0.562
Sr 0.138 0.842 0.410
Sr 0.637 0.657 0.018
Sr 0.640 0.928 0.562
Sr 0.637 0.365 0.410
Sr 0.136 0.135 0.018
Eu 0.139 0.997 0.714
Eu 0.139 0.570 0.866
Eu 0.639 0.500 0.714
Eu 0.639 0.075 0.866
Mn 0.750 0.890 0.273
Mn 0.250 0.610 0.156
Co 0.244 0.185 0.276
Co 0.745 0.315 0.153
Cl 0.390 0.285 0.790
Cl 0.392 0.866 0.940
Cl 0.890 0.213 0.639
Cl 0.890 0.287 0.790
Cl 0.385 0.145 0.486
Cl 0.390 0.211 0.639
Cl 0.950 0.149 0.339
Cl 0.884 0.132 0.485
Cl 0.573 0.147 0.221
Cl 0.443 0.000 0.338
Cl 0.384 0.366 0.943
Cl 0.072 0.353 0.207
Cl 0.892 0.852 0.941
Cl 0.450 0.351 0.089
Cl 0.888 0.787 0.791
Cl 0.825 0.018 0.091
Cl 0.389 0.711 0.639
Cl 0.388 0.784 0.790
Cl 0.894 0.633 0.488
Cl 0.888 0.713 0.639
Cl 0.326 0.482 0.336
Cl 0.392 0.647 0.487
Cl 0.095 0.873 0.226
Cl 0.819 0.659 0.341
Cl 0.943 0.500 0.090
Cl 0.596 0.629 0.202
Cl 0.318 0.841 0.086
Cl 0.884 0.353 0.942
Sr has 8 Cl at 2.87–3.14 Å; Eu has 8 Cl at 2.92–3.02 Å; Mn has 6 Cl at 2.46–2.64 Å; Co has 6 Cl at 2.37–2.57 Å.

The lowest states of the two searches for Sr5Eu2MnCoCl18, in the potential:
group  atoms  Å³/atom  meV/atom
P1        54    24.07       0.0
P1        27    24.07       0.1
P1        27    24.07       0.1
P1        54    24.07       0.1
P1        54    24.07       0.1
P1        54    24.07       0.1
P1        27    24.06       0.2
P1        54    24.07       0.2
P1        27    24.06       0.3
P1        54    25.76       1.6
P1        27    25.76       1.6
P1        27    24.08       1.7

The lowest of them:
P1; a 11.918, b 11.921, c 11.922, α 63.9, β 63.9, γ 63.9
Sr 0.826 0.156 0.501
Sr 0.597 0.556 0.603
Sr 0.777 0.740 0.739
Sr 0.740 0.383 0.066
Sr 0.675 0.969 0.339
Sr 0.326 0.656 0.001
Sr 0.013 0.319 0.652
Sr 0.240 0.883 0.566
Sr 0.175 0.469 0.839
Sr 0.412 0.420 0.423
Eu 0.512 0.819 0.152
Eu 0.913 0.920 0.923
Eu 0.097 0.056 0.103
Eu 0.276 0.240 0.239
Mn 0.053 0.696 0.378
Mn 0.552 0.196 0.879
Co 0.375 0.019 0.702
Co 0.875 0.519 0.201
Cl 0.566 0.298 0.636
Cl 0.638 0.532 0.268
Cl 0.442 0.782 0.714
Cl 0.797 0.188 0.772
Cl 0.791 0.754 0.168
Cl 0.342 0.936 0.937
Cl 0.755 0.484 0.777
Cl 0.809 0.710 0.481
Cl 0.655 0.952 0.894
Cl 0.018 0.298 0.903
Cl 0.946 0.940 0.371
Cl 0.046 0.588 0.622
Cl 0.888 0.585 0.965
Cl 0.951 0.899 0.667
Cl 0.340 0.595 0.581
Cl 0.610 0.986 0.618
Cl 0.576 0.661 0.982
Cl 0.155 0.720 0.844
Cl 0.066 0.800 0.134
Cl 0.138 0.031 0.768
Cl 0.942 0.282 0.214
Cl 0.297 0.689 0.271
Cl 0.292 0.254 0.669
Cl 0.842 0.435 0.436
Cl 0.256 0.984 0.277
Cl 0.308 0.210 0.983
Cl 0.155 0.452 0.392
Cl 0.517 0.799 0.402
Cl 0.445 0.440 0.872
Cl 0.545 0.089 0.123
Cl 0.388 0.086 0.464
Cl 0.451 0.398 0.166
Cl 0.841 0.094 0.082
Cl 0.110 0.486 0.118
Cl 0.076 0.161 0.481
Cl 0.655 0.220 0.344
Sr has 8 or 9 Cl at 2.87–3.42 Å; Eu has 8 or 9 Cl at 2.87–3.40 Å; Mn has 6 Cl at 2.56–2.59 Å; Co has 6 Cl at 2.43–2.53 Å.

The lowest of them:
P-1; a 8.850, b 9.126, c 9.224, α 70.5, β 83.7, γ 68.0
Sr 2i 0.792 0.752 0.882
Sr 2i 0.280 0.899 0.619
Eu 2i 0.857 0.251 0.792
Mn 2i 0.702 0.663 0.326
Co 1e 0.500 0.500 0.000
Cl 2i 0.041 0.460 0.817
Cl 2i 0.771 0.329 0.082
Cl 2i 0.074 0.024 0.328
Cl 2i 0.397 0.379 0.249
Cl 2i 0.125 0.265 0.546
Cl 2i 0.517 0.055 0.666
Cl 2i 0.181 0.045 0.943
Cl 2i 0.527 0.712 0.105
Cl 2i 0.299 0.609 0.518
Sr has 7 or 8 Cl at 2.83–3.15 Å; Eu has 9 Cl at 2.91–3.35 Å; Mn has 5 Cl at 2.42–2.60 Å; Co has 6 Cl at 2.36–2.52 Å.

The lowest states of the two searches for Sr5Eu3MnCoCl20, in the potential:
group  atoms  Å³/atom  meV/atom
P1        60    24.57       0.0
P1        30    24.56       0.1
P1        60    24.58       0.1
P1        30    24.58       0.1
P1        60    24.57       0.2
P1        30    24.58       0.2
P1        60    25.52      13.7
P1        60    25.52      13.7
P1        60    25.52      13.7
P1        30    25.52      13.9
P1        30    25.52      13.9
P1        60    25.52      13.9

The lowest of them:
P1; a 8.852, b 11.310, c 15.515, α 80.7, β 76.0, γ 80.5
Sr 0.876 0.082 0.789
Sr 0.697 0.949 0.099
Sr 0.133 0.936 0.217
Sr 0.877 0.582 0.289
Sr 0.516 0.599 0.098
Sr 0.697 0.450 0.599
Sr 0.325 0.514 0.418
Sr 0.133 0.436 0.717
Sr 0.324 0.288 0.212
Sr 0.955 0.296 0.026
Eu 0.516 0.096 0.601
Eu 0.324 0.015 0.917
Eu 0.512 0.867 0.396
Eu 0.324 0.790 0.710
Eu 0.956 0.797 0.526
Eu 0.512 0.367 0.895
Mn 0.043 0.164 0.497
Mn 0.043 0.665 0.996
Co 0.792 0.217 0.322
Co 0.793 0.718 0.820
Cl 0.996 0.280 0.630
Cl 0.588 0.890 0.783
Cl 0.802 0.305 0.454
Cl 0.978 0.554 0.468
Cl 0.597 0.602 0.443
Cl 0.398 0.352 0.575
Cl 0.608 0.231 0.728
Cl 0.856 0.823 0.348
Cl 0.431 0.030 0.242
Cl 0.236 0.781 0.372
Cl 0.224 0.652 0.587
Cl 0.601 0.832 0.570
Cl 0.254 0.986 0.534
Cl 0.832 0.107 0.189
Cl 0.016 0.070 0.366
Cl 0.238 0.282 0.402
Cl 0.988 0.840 0.734
Cl 0.602 0.098 0.410
Cl 0.846 0.035 0.591
Cl 0.238 0.052 0.742
Cl 0.996 0.780 0.129
Cl 0.589 0.387 0.284
Cl 0.801 0.806 0.954
Cl 0.979 0.054 0.968
Cl 0.597 0.102 0.943
Cl 0.397 0.854 0.074
Cl 0.607 0.731 0.228
Cl 0.855 0.324 0.848
Cl 0.430 0.532 0.742
Cl 0.236 0.281 0.872
Cl 0.225 0.151 0.087
Cl 0.599 0.333 0.070
Cl 0.253 0.488 0.031
Cl 0.833 0.609 0.688
Cl 0.015 0.572 0.864
Cl 0.238 0.784 0.901
Cl 0.988 0.338 0.235
Cl 0.602 0.600 0.908
Cl 0.847 0.535 0.090
Cl 0.240 0.551 0.242
Sr has 7 or 8 Cl at 2.85–3.43 Å; Eu has 7 or 8 Cl at 2.86–3.43 Å; Mn has 6 Cl at 2.41–2.60 Å; Co has 6 Cl at 2.35–2.53 Å.
